# A search for the voltage window for S1: Tb2H5Cl

Its self-consistent runs, the preliminary ones and those for corrections included. Energies and band edges depend on the cutoff and k-points, and different programs and functionals share no zero
| Program | Functional | Cutoff (eV) | Cell | Å³/atom | k-points | Energy (eV) | Pressure (GPa) | Largest force (eV/Å) |
| --- | --- | --- | --- | --- | --- | --- | --- | --- |
| VASP | r2scan+rvv10 (spin, 4f in the core) | 500 | Tb6H18 | 9.695 | 7 | −265.04803 |  | 0.0248 |
| VASP | r2scan+rvv10 (4f in the core) | 600 | Tb6H18 | 9.596 | 12 | −265.12017 | −0.007 | 0.0035 |
| VASP | r2scan+rvv10 (4f in the core) | 600 | Tb6H18 | 9.596 | 31 | −265.12179 | −0.072 | 0.0172 |
| VASP | r2scan+rvv10 (spin, 4f in the core) | 500 | Tb2H4Cl2 | 15.242 | 8 | −98.62972 |  | 0.0739 |
| VASP | r2scan+rvv10 (4f in the core) | 600 | Tb2H4Cl2 | 14.516 | 8 | −98.67443 | 0.028 | 0.0052 |
| VASP | r2scan+rvv10 (4f in the core) | 600 | Tb2H4Cl2 | 14.516 | 21 | −98.67525 | −0.011 | 0.0063 |
| VASP | r2scan+rvv10 (spin) | 500 | Li1Cl1 | 16.998 | 10 | −14.03082 |  | 0.0000 |
| VASP | r2scan+rvv10 | 600 | Li1Cl1 | 16.451 | 10 | −14.03993 | −0.006 | 0.0000 |
| VASP | r2scan+rvv10 | 600 | Li1Cl1 | 16.451 | 35 | −14.04104 | 0.012 | 0.0000 |
| VASP | r2scan+rvv10 (spin, 4f in the core) | 500 | Tb1H2 | 11.857 | 10 | −40.22032 |  | 0.0000 |
| VASP | r2scan+rvv10 (spin, 4f in the core) | 600 | Tb1H2 | 11.773 | 16 | −40.27042 | −0.031 | 0.0000 |
| VASP | r2scan+rvv10 (spin, 4f in the core) | 600 | Tb1H2 | 11.772 | 16 | −40.27042 | −0.029 | 0.0000 |
| VASP | r2scan+rvv10 (spin, 4f in the core) | 500 | Tb1H2 | 11.773 | 35 | −40.25922 |  | 0.0000 |
| VASP | r2scan+rvv10 (4f in the core) | 500 | Tb1H2 | 11.773 | 35 | −40.25894 |  | 0.0000 |
| VASP | r2scan+rvv10 (4f in the core) | 600 | Tb1H2 | 11.773 | 120 | −40.26858 | −0.001 | 0.0000 |
| VASP | r2scan+rvv10 (spin, 4f in the core) | 500 | Tb4H9 | 10.887 | 8 | −164.95807 |  | 0.0857 |
| VASP | r2scan+rvv10 (4f in the core) | 600 | Tb4H9 | 10.774 | 12 | −164.93853 | −0.083 | 0.0246 |
| VASP | r2scan+rvv10 (spin, 4f in the core) | 500 | Tb4H9 | 10.774 | 27 | −164.93911 |  | 0.0579 |
| VASP | r2scan+rvv10 (4f in the core) | 500 | Tb4H9 | 10.774 | 27 | −164.93912 |  | 0.0579 |
| VASP | r2scan+rvv10 (4f in the core) | 600 | Tb4H9 | 10.774 | 48 | −164.97578 | −0.131 | 0.0621 |
